# A set of vacancies for S9: RbYbAu3

Its self-consistent runs, the preliminary ones and those for corrections included. Energies and band edges depend on the cutoff and k-points, and different programs and functionals share no zero
| Program | Functional | Cutoff (eV) | Cell | Å³/atom | k-points | Energy (eV) | Pressure (GPa) | Largest force (eV/Å) |
| --- | --- | --- | --- | --- | --- | --- | --- | --- |
| Our DFT code | r2scan+rvv10 | 500 | Rb2Yb2Au6 | 30.275 | 21 | −113127.56224 | −0.110 | 0.0487 |
| Our DFT code | r2scan+rvv10 | 500 | Rb2Yb2Au6 | 30.467 | 68 | −113127.58008 | 0.001 | 0.0003 |
| Our DFT code | r2scan+rvv10 | 500 | Rb2Yb2Au6 | 30.466 | 178 | −113127.58785 | 0.002 | 0.0022 |
| Our DFT code | r2scan+rvv10 | 500 | Rb11Yb12Au36 | 30.982 | 7 | −675487.60899 | −0.031 | 0.0108 |
| Our DFT code | r2scan+rvv10 | 500 | Rb2Yb2Au6 | 30.466 | 244 | −113127.57919 | 0.023 | 0.0057 |
| Our DFT code | r2scan+rvv10 | 500 | Rb2Yb2Au6 | 30.466 | 91 | −113127.58640 |  |  |
| Our DFT code | r2scan+rvv10 | 500 | Rb2Yb2Au6 | 30.466 | 38 | −113127.57289 | 0.027 | 0.0290 |
| Our DFT code | r2scan+rvv10 | 500 | Rb11Yb12Au36 | 30.982 | 42 | −675487.62711 | −0.033 | 0.0291 |
| Our DFT code | r2scan+rvv10 | 500 | Rb12Yb12Au36 | 30.466 | 7 | −678765.43799 | 0.037 | 0.0150 |
| Our DFT code | r2scan+rvv10 | 500 | Rb12Yb11Au36 | 30.982 | 7 | −664958.96332 | 0.013 | 0.0061 |
| Our DFT code | r2scan+rvv10 | 500 | Rb12Yb11Au36 | 30.982 | 42 | −664958.97172 | 0.016 | 0.0317 |
| Our DFT code | r2scan+rvv10 | 500 | Rb12Yb12Au36 | 30.466 | 7 | −678765.43746 | 0.045 | 0.0196 |
| Our DFT code | r2scan+rvv10 | 500 | Rb12Yb12Au35 | 30.982 | 7 | −665603.94560 | −0.252 | 0.0133 |
| Our DFT code | r2scan+rvv10 | 500 | Rb12Yb12Au35 | 30.982 | 7 | −665603.94517 | −0.253 | 0.0126 |
| Our DFT code | r2scan+rvv10 | 500 | Rb12Yb12Au35 | 30.982 | 7 | −665603.68181 | −0.374 | 0.0198 |
| Our DFT code | r2scan+rvv10 | 500 | Rb12Yb12Au35 | 30.982 | 42 | −665603.96905 | −0.258 | 0.0362 |
| Our DFT code | r2scan+rvv10 | 500 | Rb12Yb12Au35 | 30.982 | 42 | −665603.96806 | −0.258 | 0.0352 |
| Our DFT code | r2scan+rvv10 | 500 | Rb12Yb12Au36 | 30.466 | 7 | −678765.43797 | 0.043 | 0.0124 |

Further known sources of error: forms, sites, paths or phases that the search missed.
